# A search for the whole electrode reaction for F2-1: Cs8Sr2Mn2HgPb3Br24

Its self-consistent runs, the preliminary ones and those for corrections included. Energies and band edges depend on the cutoff and k-points, and different programs and functionals share no zero
| Program | Functional | Cutoff (eV) | Cell | Å³/atom | k-points | Energy (eV) | Pressure (GPa) | Largest force (eV/Å) |
| --- | --- | --- | --- | --- | --- | --- | --- | --- |
| VASP | r2scan+rvv10 (spin) | 500 | Cs14Hg6Br26 | 41.017 | 2 | −1067.75777 |  | 0.0660 |
| VASP | r2scan+rvv10 | 600 | Cs14Hg6Br26 | 38.597 | 2 | −1068.10421 | 0.024 | 0.0049 |
| VASP | r2scan+rvv10 | 600 | Cs14Hg6Br26 | 38.597 | 6 | −1068.10812 | 0.038 | 0.0046 |
| VASP | r2scan+rvv10 (spin) | 500 | Cs6Hg6Br18 | 38.167 | 4 | −720.22051 |  | 0.0595 |
| VASP | r2scan+rvv10 | 600 | Cs6Hg6Br18 | 36.256 | 3 | −720.37319 | 0.025 | 0.0071 |
| VASP | r2scan+rvv10 | 600 | Cs6Hg6Br18 | 36.256 | 9 | −720.43742 | −0.017 | 0.0171 |
| VASP | r2scan+rvv10 (spin) | 500 | Cs2Mn2Br6 | 33.256 | 6 | −179.16561 |  | 0.0202 |
| VASP | r2scan+rvv10 (spin) | 600 | Cs2Mn2Br6 | 32.061 | 4 | −179.17616 | 0.027 | 0.0009 |
| VASP | r2scan+rvv10 (spin) | 500 | Cs2Mn2Br6 | 32.061 | 6 | −179.26619 |  | 0.0137 |
| VASP | r2scan+rvv10 (spin) | 500 | Cs2Mn2Br6 | 32.061 | 6 | −179.19415 |  | 0.0083 |
| VASP | r2scan+rvv10 (spin) | 500 | Cs4Mn4Br12 | 32.061 | 12 | −358.47068 |  | 0.1271 |
| VASP | r2scan+rvv10 (spin) | 500 | Cs2Mn2Br6 | 32.061 | 12 | −179.19605 |  | 0.0068 |
| VASP | r2scan+rvv10 (spin) | 600 | Cs2Mn2Br6 | 32.061 | 12 | −179.28892 | −0.206 | 0.0090 |
| VASP | r2scan+rvv10 (spin) | 500 | Cs4Pb4Br12 | 38.512 | 5 | −513.87940 |  | 0.0308 |
| VASP | r2scan+rvv10 | 600 | Cs4Pb4Br12 | 36.936 | 4 | −513.97778 | 0.017 | 0.0114 |
| VASP | r2scan+rvv10 | 600 | Cs4Pb4Br12 | 36.936 | 14 | −513.96605 | 0.038 | 0.0125 |
| VASP | r2scan+rvv10 (spin) | 500 | Sr8Cs4Br20 | 34.530 | 5 | −598.33726 |  | 0.0322 |
| VASP | r2scan+rvv10 | 600 | Sr8Cs4Br20 | 33.548 | 3 | −598.40547 | 0.010 | 0.0053 |
| VASP | r2scan+rvv10 | 600 | Sr8Cs4Br20 | 33.548 | 10 | −598.41346 | 0.011 | 0.0057 |
| VASP | r2scan+rvv10 (spin) | 500 | Li1Br1 | 20.878 | 10 | −20.60768 |  | 0.0000 |
| VASP | r2scan+rvv10 | 600 | Li1Br1 | 20.242 | 8 | −20.60864 | 0.021 | 0.0000 |
| VASP | r2scan+rvv10 | 600 | Li1Br1 | 20.242 | 29 | −20.61835 | −0.082 | 0.0000 |
| VASP | r2scan+rvv10 (spin) | 500 | Li3Hg1 | 17.050 | 12 | −61.99606 |  | 0.0000 |
| VASP | r2scan+rvv10 | 600 | Li3Hg1 | 17.019 | 18 | −61.98620 | 0.031 | 0.0000 |
| VASP | r2scan+rvv10 | 600 | Li3Hg1 | 17.032 | 18 | −61.98630 | 0.006 | 0.0000 |
| VASP | r2scan+rvv10 | 600 | Li3Hg1 | 17.032 | 163 | −61.97767 | −0.163 | 0.0000 |
| VASP | r2scan+rvv10 (spin) | 500 | Li30Pb8 | 19.322 | 3 | −579.78256 |  | 0.0607 |
| VASP | r2scan+rvv10 | 600 | Li30Pb8 | 19.120 | 4 | −580.10909 | 0.016 | 0.0137 |
| VASP | r2scan+rvv10 | 600 | Li30Pb8 | 19.120 | 8 | −580.08056 | −0.078 | 0.0127 |
| VASP | r2scan+rvv10 (spin) | 500 | Cs3Li2Br5 | 34.378 | 8 | −171.50505 |  | 0.0476 |
| VASP | r2scan+rvv10 | 600 | Cs3Li2Br5 | 33.024 | 7 | −171.54305 | 0.029 | 0.0111 |
| VASP | r2scan+rvv10 | 600 | Cs3Li2Br5 | 33.024 | 26 | −171.54506 | 0.025 | 0.0112 |
| VASP | r2scan+rvv10 (spin) | 500 | Li7Pb2 | 18.261 | 7 | −142.82864 |  | 0.0860 |
| VASP | r2scan+rvv10 | 600 | Li7Pb2 | 18.223 | 12 | −143.01987 | 0.019 | 0.0057 |
| VASP | r2scan+rvv10 | 600 | Li7Pb2 | 18.223 | 44 | −142.94911 | −0.068 | 0.0196 |
| VASP | r2scan+rvv10 (spin) | 500 | Cs2Li2Br4 | 33.317 | 6 | −128.07727 |  | 0.0716 |
| VASP | r2scan+rvv10 | 600 | Cs2Li2Br4 | 32.371 | 6 | −128.09944 | −0.004 | 0.0173 |
| VASP | r2scan+rvv10 | 600 | Cs2Li2Br4 | 32.371 | 16 | −128.10138 | −0.006 | 0.0166 |
| VASP | r2scan+rvv10 (spin) | 500 | Mn1 | 11.036 | 22 | −15.58073 |  | 0.0000 |
| VASP | r2scan+rvv10 (spin) | 600 | Mn1 | 11.104 | 72 | −15.58174 | −0.119 | 0.0000 |
| VASP | r2scan+rvv10 | 500 | Mn1 | 11.104 | 120 | −15.51126 |  | 0.0000 |
| VASP | r2scan+rvv10 (spin) | 500 | Mn1 | 11.104 | 120 | −15.57607 |  | 0.0000 |
| VASP | r2scan+rvv10 (spin) | 500 | Mn2 | 11.104 | 169 | −31.43062 |  | 0.0000 |
| VASP | r2scan+rvv10 (spin) | 500 | Mn1 | 11.104 | 119 | −15.57557 |  | 0.0000 |
| VASP | r2scan+rvv10 (spin) | 500 | Mn2 | 11.104 | 175 | −31.82109 |  | 0.0000 |
| VASP | r2scan+rvv10 (spin) | 500 | Mn4 | 11.104 | 111 | −62.94160 |  | 0.7835 |
| VASP | r2scan+rvv10 (spin) | 500 | Mn1 | 11.104 | 145 | −15.57090 |  | 0.0000 |
| VASP | r2scan+rvv10 (spin) | 500 | Mn4 | 11.104 | 89 | −63.39982 |  | 0.0000 |
| VASP | r2scan+rvv10 (spin) | 500 | Mn4 | 11.104 | 282 | −63.21943 |  | 0.6362 |
| VASP | r2scan+rvv10 (spin) | 500 | Mn4 | 11.104 | 98 | −63.03994 |  | 0.3535 |
| VASP | r2scan+rvv10 (spin) | 500 | Mn1 | 12.671 | 120 | −15.63864 |  | 0.0000 |
| VASP | r2scan+rvv10 (spin) | 500 | Mn2 | 12.671 | 169 | −31.68987 |  | 0.0000 |
| VASP | r2scan+rvv10 (spin) | 500 | Mn1 | 12.671 | 119 | −15.63878 |  | 0.0000 |
| VASP | r2scan+rvv10 (spin) | 600 | Mn2 | 14.696 | 90 | −32.12106 | 0.247 | 0.0000 |
| VASP | r2scan+rvv10 (spin) | 600 | Mn2 | 14.752 | 70 | −32.12745 | 0.057 | 0.0000 |
| VASP | r2scan+rvv10 (spin) | 600 | Mn4 | 13.748 | 24 | −63.86325 | 0.020 | 0.0032 |
| VASP | r2scan+rvv10 (spin) | 600 | Mn4 | 13.598 | 20 | −63.84296 | −0.059 | 0.0071 |
| VASP | r2scan+rvv10 (spin) | 600 | Mn2 | 14.526 | 98 | −31.90366 | 0.011 | 0.0000 |
| VASP | r2scan+rvv10 (spin) | 600 | Mn2 | 14.587 | 80 | −31.90069 | −0.162 | 0.0000 |
| VASP | r2scan+rvv10 (spin) | 600 | Mn2 | 14.752 | 322 | −32.12313 | 0.105 | 0.0000 |
| VASP | r2scan+rvv10 (spin) | 500 | Mn1 | 11.036 | 120 | −15.57508 |  | 0.0000 |
| VASP | r2scan+rvv10 (spin) | 500 | Mn2 | 11.036 | 175 | −31.80678 |  | 0.0000 |
| VASP | r2scan+rvv10 (spin) | 500 | Mn1 | 11.036 | 119 | −15.57331 |  | 0.0000 |
| VASP | r2scan+rvv10 (spin) | 600 | Mn2 | 14.748 | 90 | −32.12090 | −0.001 | 0.0000 |
| VASP | r2scan+rvv10 (spin) | 600 | Mn2 | 14.764 | 70 | −32.12739 | −0.026 | 0.0000 |
| VASP | r2scan+rvv10 (spin) | 500 | Mn1 | 15.776 | 104 | −15.77881 |  | 0.0000 |
| VASP | r2scan+rvv10 (spin) | 500 | Mn2 | 15.776 | 144 | −31.95679 |  | 0.0000 |
| VASP | r2scan+rvv10 (spin) | 500 | Mn2 | 15.776 | 144 | −31.76339 |  | 0.0000 |
